# Searches of neighbouring compositions: BaEuZnBr6

DFT here is VASP in r²SCAN+rVV10. “The potential” is a learned interatomic potential.

BaEuZn2Br8, as DFT relaxed it:
P2/c; a 9.914, b 7.506, c 13.905, α 90.0, β 134.2, γ 90.0
Ba 2e 0.000 0.828 0.250
Eu 2f 0.500 0.676 0.750
Zn 4g 0.334 0.747 0.006
Br 4g 0.760 0.994 0.949
Br 4g 0.157 0.511 0.470
Br 4g 0.647 0.348 0.697
Br 4g 0.733 0.168 0.191
Ba has 8 Br at 3.29–3.34 Å; Eu has 8 Br at 3.13–3.20 Å; Zn has 4 Br at 2.39–2.42 Å.

The relaxation of BaEuZn2Br8 on the coarser k-mesh, printed by the script:
step   energy/eV  volume/Å³  force/(eV/Å)  pressure/GPa  cycles
   1  -416.96104    738.793        0.0689         0.186      30
   2  -416.94772    753.664        0.0713        -0.325      17
   3  -416.96945    742.191        0.0144         0.037      24

VASP's OSZICAR for BaEuZn2Br8, on the final 3×3×3 k-mesh:
       N       E                     dE             d eps       ncg     rms          rms(c)
DAV:   1     0.255028147441E+04    0.25503E+04   -0.88360E+04  6645   0.206E+03
DAV:   2     0.344377979270E+03   -0.22059E+04   -0.20225E+04  7230   0.561E+02
DAV:   3    -0.352991127643E+03   -0.69737E+03   -0.65454E+03  9255   0.292E+02
DAV:   4    -0.447789058876E+03   -0.94798E+02   -0.93369E+02 10425   0.138E+02
DAV:   5    -0.453091747803E+03   -0.53027E+01   -0.52473E+01 10305   0.404E+01
DAV:   6    -0.453567991963E+03   -0.47624E+00   -0.47380E+00 10995   0.109E+01    0.509E+01
DAV:   7    -0.416888297902E+03    0.36680E+02   -0.15433E+01 10005   0.631E+01    0.322E+01
DAV:   8    -0.416848444717E+03    0.39853E-01   -0.53417E+00 10380   0.132E+01    0.267E+01
DAV:   9    -0.416828501912E+03    0.19943E-01   -0.10847E+00 11160   0.406E+00    0.240E+01
DAV:  10    -0.416874428633E+03   -0.45927E-01   -0.39646E-01 11160   0.375E+00    0.154E+01
DAV:  11    -0.416910111945E+03   -0.35683E-01   -0.52329E-01 10470   0.382E+00    0.134E+01
DAV:  12    -0.416980838381E+03   -0.70726E-01   -0.29582E-01 10710   0.319E+00    0.244E+00
DAV:  13    -0.416975804506E+03    0.50339E-02   -0.13192E-01 11040   0.146E+00    0.455E-01
DAV:  14    -0.416979836722E+03   -0.40322E-02   -0.49688E-02 11835   0.661E-01    0.401E-01
DAV:  15    -0.416982619390E+03   -0.27827E-02   -0.27944E-02 11595   0.391E-01    0.253E-01
DAV:  16    -0.416984279172E+03   -0.16598E-02   -0.16345E-02 11850   0.263E-01    0.167E-01
DAV:  17    -0.416985278524E+03   -0.99935E-03   -0.10340E-02 11805   0.195E-01    0.131E-01
DAV:  18    -0.416985867710E+03   -0.58919E-03   -0.66444E-03 11940   0.164E-01    0.937E-02
DAV:  19    -0.416986245127E+03   -0.37742E-03   -0.41593E-03 11805   0.101E-01    0.808E-02
DAV:  20    -0.416986503364E+03   -0.25824E-03   -0.26509E-03 10770   0.754E-02    0.709E-02
DAV:  21    -0.416986669815E+03   -0.16645E-03   -0.16831E-03 10260   0.568E-02    0.722E-02
DAV:  22    -0.416986783230E+03   -0.11342E-03   -0.10639E-03  9045   0.505E-02    0.915E-02
DAV:  23    -0.416986839597E+03   -0.56367E-04   -0.62777E-04  7680   0.443E-02    0.373E-02
DAV:  24    -0.416986874442E+03   -0.34845E-04   -0.38577E-04  6510   0.407E-02    0.148E-02
DAV:  25    -0.416986899353E+03   -0.24910E-04   -0.24667E-04  5820   0.253E-02    0.911E-03
DAV:  26    -0.416986915186E+03   -0.15834E-04   -0.15881E-04  5445   0.250E-02    0.662E-03
DAV:  27    -0.416986924631E+03   -0.94446E-05   -0.97954E-05  5310   0.184E-02    0.791E-03
DAV:  28    -0.416986929257E+03   -0.46257E-05   -0.59375E-05  5220   0.188E-02
   1 F= -.41698693E+03 E0= -.41698693E+03  d E =-.299517E-11  mag=    14.0000

Ba2EuZnBr8, as DFT relaxed it:
P-1; a 7.567, b 7.567, c 14.515, α 97.8, β 97.7, γ 91.0
Ba 2i 0.819 0.818 0.262
Ba 2i 0.681 0.682 0.738
Eu 2i 0.248 0.749 0.997
Zn 2i 0.274 0.774 0.453
Br 2i 0.458 0.335 0.603
Br 2i 0.515 0.014 0.127
Br 2i 0.317 0.818 0.622
Br 2i 0.550 0.515 0.127
Br 2i 0.984 0.951 0.873
Br 2i 0.046 0.546 0.388
Br 2i 0.835 0.958 0.603
Br 2i 0.052 0.550 0.126
Ba has 8 Br at 3.28–3.34 Å; Eu has 8 Br at 3.07–3.44 Å; Zn has 4 Br at 2.40–2.42 Å.

The relaxation of Ba2EuZnBr8 on the coarser k-mesh, printed by the script:
step   energy/eV  volume/Å³  force/(eV/Å)  pressure/GPa  cycles
   1  -463.38897    803.699        0.0613         0.304      29
   2  -463.39597    819.878        0.0604        -0.188      17
   3  -463.40368    812.908        0.0633         0.083      19
   4  -463.41088    812.321          0.04         0.081      17
   5  -463.41116    815.404        0.0267        -0.063      18

VASP's OSZICAR for Ba2EuZnBr8, on the final 3×3×2 k-mesh:
       N       E                     dE             d eps       ncg     rms          rms(c)
DAV:   1     0.251163038508E+04    0.25116E+04   -0.84992E+04  6240   0.172E+03
DAV:   2     0.263523946646E+03   -0.22481E+04   -0.20986E+04  6855   0.506E+02
DAV:   3    -0.417053561957E+03   -0.68058E+03   -0.64359E+03  9615   0.283E+02
DAV:   4    -0.495859620184E+03   -0.78806E+02   -0.77665E+02  9915   0.132E+02
DAV:   5    -0.501343180214E+03   -0.54836E+01   -0.54339E+01 10305   0.365E+01
DAV:   6    -0.501852329768E+03   -0.50915E+00   -0.50733E+00 10845   0.113E+01    0.505E+01
DAV:   7    -0.463671382515E+03    0.38181E+02   -0.14067E+01  9615   0.428E+01    0.312E+01
DAV:   8    -0.463471225999E+03    0.20016E+00   -0.46670E+00 10260   0.100E+01    0.250E+01
DAV:   9    -0.463362490649E+03    0.10874E+00   -0.11726E+00 11145   0.336E+00    0.238E+01
DAV:  10    -0.463345718882E+03    0.16772E-01   -0.50777E-01 10320   0.353E+00    0.152E+01
DAV:  11    -0.463405472079E+03   -0.59753E-01   -0.60391E-01 10170   0.338E+00    0.150E+01
DAV:  12    -0.463467260383E+03   -0.61788E-01   -0.20918E-01 10920   0.250E+00    0.483E+00
DAV:  13    -0.463463283783E+03    0.39766E-02   -0.86171E-02 10800   0.154E+00    0.121E+00
DAV:  14    -0.463462154536E+03    0.11292E-02   -0.39479E-02 11250   0.633E-01    0.277E-01
DAV:  15    -0.463463485633E+03   -0.13311E-02   -0.17725E-02 11475   0.338E-01    0.232E-01
DAV:  16    -0.463464495772E+03   -0.10101E-02   -0.93884E-03 11700   0.207E-01    0.150E-01
DAV:  17    -0.463464941600E+03   -0.44583E-03   -0.57101E-03 11340   0.157E-01    0.824E-02
DAV:  18    -0.463465134605E+03   -0.19301E-03   -0.34178E-03 11520   0.125E-01    0.104E-01
DAV:  19    -0.463465311746E+03   -0.17714E-03   -0.21598E-03 11655   0.113E-01    0.449E-02
DAV:  20    -0.463465420189E+03   -0.10844E-03   -0.12348E-03 10215   0.584E-02    0.231E-02
DAV:  21    -0.463465493799E+03   -0.73610E-04   -0.77225E-04  8415   0.488E-02    0.126E-02
DAV:  22    -0.463465545597E+03   -0.51797E-04   -0.49417E-04  8580   0.380E-02    0.197E-02
DAV:  23    -0.463465578968E+03   -0.33371E-04   -0.30635E-04  6795   0.325E-02    0.638E-03
DAV:  24    -0.463465599155E+03   -0.20187E-04   -0.19548E-04  5925   0.264E-02    0.487E-03
DAV:  25    -0.463465612768E+03   -0.13613E-04   -0.13140E-04  6015   0.206E-02    0.702E-03
DAV:  26    -0.463465624216E+03   -0.11448E-04   -0.88553E-05  6015   0.183E-02    0.870E-03
DAV:  27    -0.463465632585E+03   -0.83694E-05   -0.59180E-05  5670   0.219E-02    0.124E-02
DAV:  28    -0.463465637532E+03   -0.49463E-05   -0.35604E-05  5220   0.135E-02
   1 F= -.46346564E+03 E0= -.46346564E+03  d E =-.708452E-14  mag=    14.0000

BaEu2ZnBr8, as DFT relaxed it:
Cm; a 10.405, b 10.612, c 14.376, α 90.0, β 101.3, γ 90.0
Ba 4b 0.554 0.250 0.005
Eu 2a 0.231 0.000 0.736
Eu 2a 0.734 0.000 0.742
Eu 4b 0.414 0.251 0.482
Zn 2a 0.260 0.000 0.202
Zn 2a 0.712 0.000 0.297
Br 4b 0.698 0.729 0.606
Br 2a 0.503 0.000 0.868
Br 2a 0.032 0.000 0.868
Br 4b 0.766 0.763 0.864
Br 2a 0.470 0.000 0.609
Br 2a 0.927 0.000 0.611
Br 2a 0.668 0.000 0.126
Br 4b 0.342 0.810 0.143
Br 2a 0.313 0.000 0.372
Br 2a 0.945 0.000 0.365
Br 4b 0.633 0.808 0.355
Br 2a 0.028 0.000 0.135
Ba has 8 Br at 3.27–3.31 Å; Eu has 8 Br at 3.02–3.46 Å; Zn has 4 Br at 2.40–2.43 Å.

The relaxation of BaEu2ZnBr8 on the coarser k-mesh, printed by the script:
step   energy/eV  volume/Å³  force/(eV/Å)  pressure/GPa  cycles
   1   -485.0829    775.088        0.0647         0.115      31
   2  -485.06875    790.691        0.0648        -0.416      20
   3  -485.09932    778.347         0.029         0.051      45

VASP's OSZICAR for BaEu2ZnBr8, on the final 3×3×2 k-mesh:
       N       E                     dE             d eps       ncg     rms          rms(c)
DAV:   1     0.258131070644E+04    0.25813E+04   -0.94272E+04  6915   0.178E+03
DAV:   2     0.221648519987E+03   -0.23597E+04   -0.21380E+04  7830   0.471E+02
DAV:   3    -0.450347842154E+03   -0.67200E+03   -0.63691E+03 10020   0.245E+02
DAV:   4    -0.512583216975E+03   -0.62235E+02   -0.61278E+02 10785   0.995E+01
DAV:   5    -0.516745970951E+03   -0.41628E+01   -0.41148E+01 11865   0.291E+01
DAV:   6    -0.517090532658E+03   -0.34456E+00   -0.34229E+00 11925   0.804E+00    0.708E+01
DAV:   7    -0.483971888219E+03    0.33119E+02   -0.18575E+01 10770   0.442E+01    0.439E+01
DAV:   8    -0.485001039167E+03   -0.10292E+01   -0.62364E+00 10935   0.120E+01    0.354E+01
DAV:   9    -0.485004585375E+03   -0.35462E-02   -0.25212E+00 12270   0.358E+00    0.343E+01
DAV:  10    -0.485010072267E+03   -0.54869E-02   -0.62020E-01 11625   0.349E+00    0.252E+01
DAV:  11    -0.485105293849E+03   -0.95222E-01   -0.92228E-01 10305   0.488E+00    0.292E+01
DAV:  12    -0.485156065321E+03   -0.50771E-01   -0.35527E-01 11250   0.333E+00    0.877E+00
DAV:  13    -0.485169302459E+03   -0.13237E-01   -0.11423E-01 12195   0.178E+00    0.381E+00
DAV:  14    -0.485162346929E+03    0.69555E-02   -0.73149E-02 11760   0.109E+00    0.188E+00
DAV:  15    -0.485164235757E+03   -0.18888E-02   -0.26567E-02 13065   0.566E-01    0.661E-01
DAV:  16    -0.485165573157E+03   -0.13374E-02   -0.11066E-02 12150   0.387E-01    0.199E-01
DAV:  17    -0.485166156750E+03   -0.58359E-03   -0.69039E-03 12780   0.264E-01    0.214E-01
DAV:  18    -0.485166469603E+03   -0.31285E-03   -0.38501E-03 12405   0.180E-01    0.105E-01
DAV:  19    -0.485166643286E+03   -0.17368E-03   -0.24374E-03 13005   0.133E-01    0.528E-02
DAV:  20    -0.485166758553E+03   -0.11527E-03   -0.15846E-03 13020   0.979E-02    0.663E-02
DAV:  21    -0.485166827749E+03   -0.69196E-04   -0.99693E-04 11880   0.859E-02    0.361E-02
DAV:  22    -0.485166889675E+03   -0.61926E-04   -0.66316E-04 11520   0.568E-02    0.261E-02
DAV:  23    -0.485166930895E+03   -0.41220E-04   -0.42309E-04  8430   0.424E-02    0.275E-02
DAV:  24    -0.485166953293E+03   -0.22398E-04   -0.26905E-04  7305   0.339E-02    0.179E-02
DAV:  25    -0.485166974331E+03   -0.21038E-04   -0.19070E-04  8205   0.283E-02    0.266E-02
DAV:  26    -0.485166986852E+03   -0.12521E-04   -0.12061E-04  7125   0.257E-02    0.133E-02
DAV:  27    -0.485166995586E+03   -0.87338E-05   -0.84752E-05  6195   0.214E-02    0.795E-03
DAV:  28    -0.485167001965E+03   -0.63796E-05   -0.58162E-05  5805   0.193E-02
   1 F= -.48516700E+03 E0= -.48516700E+03  d E =-.106664E-35  mag=    28.0000

Ba2Eu2ZnBr10, as DFT relaxed it:
P-1; a 8.973, b 10.492, c 10.817, α 100.3, β 97.8, γ 106.8
Ba 2i 0.208 0.181 0.617
Ba 2i 0.794 0.300 0.867
Eu 2i 0.229 0.251 0.155
Eu 2i 0.784 0.260 0.339
Zn 1h 0.500 0.500 0.500
Zn 1d 0.500 0.000 0.000
Br 2i 0.194 0.456 0.517
Br 2i 0.007 0.591 0.826
Br 2i 0.448 0.248 0.406
Br 2i 0.175 0.318 0.899
Br 2i 0.552 0.447 0.736
Br 2i 0.445 0.042 0.762
Br 2i 0.819 0.158 0.582
Br 2i 0.562 0.259 0.088
Br 2i 0.988 0.906 0.689
Br 2i 0.798 0.036 0.981
Ba has 8 or 9 Br at 3.22–3.74 Å; Eu has 7 Br at 3.00–3.18 Å; Zn has 6 Br at 2.53–2.71 Å.

The relaxation of Ba2Eu2ZnBr10 on the coarser k-mesh, printed by the script:
step   energy/eV  volume/Å³  force/(eV/Å)  pressure/GPa  cycles
   1  -607.61379    936.219         0.124         0.252      31
   2  -607.59726     955.05        0.1198        -0.255      21
   3  -607.63896    940.015         0.011        -0.055      30

VASP's OSZICAR for Ba2Eu2ZnBr10, on the final 3×3×3 k-mesh:
       N       E                     dE             d eps       ncg     rms          rms(c)
DAV:   1     0.325844891840E+04    0.32584E+04   -0.11271E+05 11355   0.177E+03
DAV:   2     0.326974229583E+03   -0.29315E+04   -0.27058E+04 12750   0.501E+02
DAV:   3    -0.541593992437E+03   -0.86857E+03   -0.81515E+03 17220   0.271E+02
DAV:   4    -0.642722462241E+03   -0.10113E+03   -0.99402E+02 17790   0.128E+02
DAV:   5    -0.650525333495E+03   -0.78029E+01   -0.77218E+01 19650   0.390E+01
DAV:   6    -0.651151356359E+03   -0.62602E+00   -0.62267E+00 19635   0.111E+01    0.737E+01
DAV:   7    -0.607013490340E+03    0.44138E+02   -0.21018E+01 17595   0.428E+01    0.470E+01
DAV:   8    -0.607480101487E+03   -0.46661E+00   -0.71783E+00 19050   0.127E+01    0.370E+01
DAV:   9    -0.607411270741E+03    0.68831E-01   -0.26624E+00 19230   0.375E+00    0.355E+01
DAV:  10    -0.607488502556E+03   -0.77232E-01   -0.63115E-01 19875   0.314E+00    0.256E+01
DAV:  11    -0.607564686969E+03   -0.76184E-01   -0.99315E-01 18045   0.442E+00    0.308E+01
DAV:  12    -0.607629951777E+03   -0.65265E-01   -0.41683E-01 19350   0.325E+00    0.676E+00
DAV:  13    -0.607631375607E+03   -0.14238E-02   -0.16797E-01 19875   0.170E+00    0.471E+00
DAV:  14    -0.607633791400E+03   -0.24158E-02   -0.57302E-02 21135   0.804E-01    0.936E-01
DAV:  15    -0.607635386547E+03   -0.15951E-02   -0.30389E-02 20820   0.520E-01    0.519E-01
DAV:  16    -0.607637149535E+03   -0.17630E-02   -0.15717E-02 21660   0.317E-01    0.128E-01
DAV:  17    -0.607638210345E+03   -0.10608E-02   -0.95291E-03 21750   0.230E-01    0.114E-01
DAV:  18    -0.607638845945E+03   -0.63560E-03   -0.60637E-03 21675   0.163E-01    0.549E-02
DAV:  19    -0.607639239581E+03   -0.39364E-03   -0.40099E-03 21765   0.124E-01    0.567E-02
DAV:  20    -0.607639484539E+03   -0.24496E-03   -0.26125E-03 21060   0.958E-02    0.347E-02
DAV:  21    -0.607639645452E+03   -0.16091E-03   -0.17130E-03 17505   0.751E-02    0.368E-02
DAV:  22    -0.607639752215E+03   -0.10676E-03   -0.10881E-03 14685   0.555E-02    0.299E-02
DAV:  23    -0.607639816235E+03   -0.64020E-04   -0.69506E-04 12930   0.437E-02    0.230E-02
DAV:  24    -0.607639859413E+03   -0.43178E-04   -0.42780E-04 12030   0.349E-02    0.127E-02
DAV:  25    -0.607639889033E+03   -0.29620E-04   -0.28735E-04 11280   0.287E-02    0.901E-03
DAV:  26    -0.607639907810E+03   -0.18778E-04   -0.19678E-04  9870   0.247E-02    0.649E-03
DAV:  27    -0.607639920201E+03   -0.12391E-04   -0.13159E-04  9300   0.198E-02    0.579E-03
DAV:  28    -0.607639927966E+03   -0.77643E-05   -0.84317E-05  9240   0.175E-02
   1 F= -.60763993E+03 E0= -.60763993E+03  d E =-.815816E-11  mag=    28.0000

ZnBr2, as DFT relaxed it:
P42/nmc (origin choice 1); a 3.843, b 3.843, c 11.454, α 90.0, β 90.0, γ 90.0
Zn 2a 0.000 0.000 0.000
Br 4d 0.500 0.000 0.128
Zn has 4 Br at 2.42 Å.

The relaxation of ZnBr2 on the coarser k-mesh, printed by the script:
step  energy/eV  volume/Å³  force/(eV/Å)  pressure/GPa  cycles
   1  -75.29761    180.406        0.0385        -0.685       8
   2  -75.31369    176.814        0.0467        -0.466      11
   3  -75.33043    170.227        0.0238        -0.087      12
   4  -75.33119    168.441        0.0034         0.071      10
   5  -75.33118    169.151         0.002         0.007      11

VASP's OSZICAR for ZnBr2, on the final 6×6×2 k-mesh:
       N       E                     dE             d eps       ncg     rms          rms(c)
DAV:   1    -0.753679003494E+02   -0.75368E+02   -0.10346E+00  2488   0.165E+01    0.113E+00
DAV:   2    -0.753347975362E+02    0.33103E-01   -0.20401E-01  2360   0.153E+01    0.283E-01
DAV:   3    -0.753350640727E+02   -0.26654E-03   -0.10856E-02  2800   0.298E+00    0.166E-01
DAV:   4    -0.753350733481E+02   -0.92755E-05   -0.34331E-03  2632   0.544E-01    0.633E-02
DAV:   5    -0.753350873671E+02   -0.14019E-04   -0.32594E-04  2664   0.352E-01    0.252E-02
DAV:   6    -0.753350030626E+02    0.84304E-04   -0.77457E-05  2640   0.199E-01    0.508E-03
DAV:   7    -0.753350133642E+02   -0.10302E-04   -0.70627E-06  2184   0.319E-02    0.291E-03
DAV:   8    -0.753350156452E+02   -0.22809E-05   -0.19022E-06  1472   0.213E-02    0.937E-04
DAV:   9    -0.753350175414E+02   -0.18963E-05   -0.60174E-07  1232   0.124E-02    0.407E-04
DAV:  10    -0.753350175233E+02    0.18169E-07   -0.22270E-07  1160   0.133E-02
   1 F= -.75335018E+02 E0= -.75335018E+02  d E =-.332720E-13

The lowest states of the two searches for BaEu2Zn2Br10, in the potential:
group  atoms  Å³/atom  meV/atom
P1        30    30.94       0.0
P1        30    30.91       3.7
P1        30    30.92       4.2
P1        30    30.89       4.4
P1        30    30.88       4.6
C2/c      30    32.23       6.1
P1        30    31.53      12.1
P1        30    31.54      12.3
P1        30    31.54      12.8
C2        15    31.54      13.5
P1        30    31.70      13.6
P1        30    31.71      13.8

The lowest of them:
P1; a 7.395, b 9.822, c 13.154, α 85.7, β 76.9, γ 89.5
Ba 0.629 0.545 0.797
Ba 0.220 0.852 0.594
Eu 0.365 0.452 0.207
Eu 0.059 0.255 0.971
Eu 0.934 0.743 0.037
Eu 0.787 0.157 0.400
Zn 0.351 0.966 0.205
Zn 0.652 0.037 0.795
Zn 0.213 0.351 0.592
Zn 0.786 0.650 0.403
Br 0.103 0.356 0.435
Br 0.610 0.861 0.415
Br 0.787 0.025 0.948
Br 0.256 0.533 0.989
Br 0.125 0.959 0.370
Br 0.415 0.154 0.570
Br 0.892 0.643 0.562
Br 0.620 0.452 0.367
Br 0.040 0.271 0.197
Br 0.448 0.850 0.789
Br 0.979 0.333 0.755
Br 0.533 0.756 0.170
Br 0.969 0.729 0.810
Br 0.735 0.462 0.027
Br 0.208 0.974 0.054
Br 0.454 0.238 0.832
Br 0.035 0.661 0.247
Br 0.385 0.548 0.619
Br 0.863 0.053 0.624
Br 0.550 0.157 0.216
Ba has 8 Br at 3.15–3.37 Å; Eu has 7 or 8 Br at 2.95–3.30 Å; Zn has 4 Br at 2.39–2.46 Å.

The lowest states of the two searches for Ba2EuZn2Br10, in the potential:
group  atoms  Å³/atom  meV/atom
P1        30    32.51       0.0
P1        15    32.51       0.3
P1        30    32.52       0.6
C2        15    32.50       0.7
P1        30    32.51       1.2
P1        30    32.70       2.2
P1        15    32.34       8.7
P-1       15    34.72      10.1
P1        45    31.13      10.8
P1        30    32.27      11.2
P1        45    30.80      12.4
P1        45    30.80      12.4

The lowest of them:
P1; a 5.341, b 10.753, c 17.355, α 97.9, β 98.8, γ 90.0
Ba 0.763 0.296 0.582
Ba 0.986 0.903 0.021
Ba 0.762 0.802 0.582
Ba 0.378 0.598 0.803
Eu 0.977 0.399 0.020
Eu 0.377 0.103 0.803
Zn 0.799 0.091 0.218
Zn 0.378 0.113 0.382
Zn 0.792 0.582 0.217
Zn 0.377 0.612 0.382
Br 0.038 0.180 0.130
Br 0.091 0.464 0.298
Br 0.595 0.236 0.302
Br 0.708 0.025 0.468
Br 0.210 0.275 0.469
Br 0.322 0.319 0.695
Br 0.824 0.076 0.698
Br 0.931 0.132 0.910
Br 0.430 0.368 0.914
Br 0.540 0.422 0.126
Br 0.036 0.664 0.128
Br 0.094 0.967 0.297
Br 0.593 0.731 0.300
Br 0.704 0.526 0.470
Br 0.208 0.776 0.468
Br 0.320 0.833 0.694
Br 0.822 0.574 0.691
Br 0.934 0.619 0.915
Br 0.430 0.881 0.909
Br 0.545 0.925 0.133
Ba has 8 Br at 3.27–3.36 Å; Eu has 8 Br at 3.17–3.27 Å; Zn has 4 Br at 2.37–2.44 Å.

The lowest states of the two searches for Ba2Eu2ZnBr10, in the potential:
group  atoms  Å³/atom  meV/atom
P-1       30    31.21       0.0
P-1       15    31.19       0.1
P-1       15    31.19       0.1
P1        30    31.29       4.6
P1        30    31.31       5.2
P1        60    31.43       5.5
P1        30    31.33       5.6
P1        60    31.41       6.1
P1        30    31.38       6.2
P1        30    31.36       6.4
P1        30    31.38       6.4
P1        30    31.38       6.4

The lowest of them:
P-1; a 8.950, b 10.510, c 10.785, α 99.7, β 98.1, γ 107.1
Ba 2i 0.208 0.180 0.617
Ba 2i 0.794 0.298 0.863
Eu 2i 0.230 0.249 0.152
Eu 2i 0.786 0.264 0.340
Zn 1h 0.500 0.500 0.500
Zn 1d 0.500 0.000 0.000
Br 2i 0.192 0.453 0.515
Br 2i 0.005 0.592 0.831
Br 2i 0.448 0.251 0.407
Br 2i 0.173 0.317 0.894
Br 2i 0.551 0.447 0.735
Br 2i 0.446 0.041 0.762
Br 2i 0.820 0.156 0.582
Br 2i 0.563 0.258 0.085
Br 2i 0.988 0.904 0.687
Br 2i 0.798 0.038 0.982
Ba has 8 or 9 Br at 3.19–3.73 Å; Eu has 7 Br at 3.00–3.18 Å; Zn has 6 Br at 2.52–2.69 Å.

The lowest states of the two searches for BaEuZn2Br8, in the potential:
group  atoms  Å³/atom  meV/atom
P2/c      24    30.78       0.0
P2/c      24    30.79       0.0
P2221     24    30.73       0.8
P2221     24    30.73       0.8
Pnc2      24    30.81       1.0
Pnc2      24    30.81       1.0
P2/c      24    30.89       3.7
P2/c      24    30.89       3.7
P-1       24    30.84       4.6
P-1       24    30.81       4.7
P-1       24    30.81       4.7
C2/c      24    30.80       4.9

The lowest of them:
P2/c; a 9.882, b 7.481, c 13.898, α 90.0, β 134.0, γ 90.0
Ba 2e 0.000 0.826 0.750
Eu 2f 0.500 0.678 0.250
Zn 4g 0.334 0.747 0.505
Br 4g 0.762 0.993 0.452
Br 4g 0.158 0.512 0.971
Br 4g 0.647 0.347 0.197
Br 4g 0.736 0.167 0.693
Ba has 8 Br at 3.27–3.33 Å; Eu has 8 Br at 3.13–3.20 Å; Zn has 4 Br at 2.39–2.42 Å.

The lowest states of the two searches for BaEu2ZnBr8, in the potential:
group  atoms  Å³/atom  meV/atom
Cm        24    32.30       0.0
P1        24    32.30       0.0
P-1       24    32.29       0.2
P-1       24    32.28       0.2
C2        24    32.28       0.8
P1        24    32.28       1.5
P1        24    32.29       1.6
P1        24    32.26       1.6
P21       24    32.37       6.7
P-1       24    32.63       6.8
P1        24    31.65       7.0
P1        24    32.37       7.2

The lowest of them:
P1; a 7.409, b 7.409, c 14.386, α 97.7, β 97.7, γ 90.9
Ba 0.291 0.804 0.004
Ba 0.792 0.303 0.004
Eu 0.220 0.233 0.738
Eu 0.721 0.734 0.741
Eu 0.152 0.666 0.483
Eu 0.653 0.165 0.483
Zn 0.251 0.262 0.201
Zn 0.696 0.709 0.296
Br 0.949 0.436 0.608
Br 0.423 0.962 0.608
Br 0.497 0.509 0.868
Br 0.013 0.025 0.867
Br 0.997 0.524 0.865
Br 0.511 0.010 0.865
Br 0.449 0.462 0.610
Br 0.924 0.937 0.611
Br 0.650 0.663 0.126
Br 0.522 0.147 0.143
Br 0.303 0.316 0.371
Br 0.928 0.942 0.363
Br 0.815 0.440 0.355
Br 0.427 0.828 0.355
Br 0.136 0.533 0.142
Br 0.019 0.031 0.134
Ba has 8 Br at 3.25–3.31 Å; Eu has 8 Br at 3.07–3.35 Å; Zn has 4 Br at 2.40–2.43 Å.

The lowest states of the two searches for Ba2EuZnBr8, in the potential:
group  atoms  Å³/atom  meV/atom
P-1       24    33.49       0.0
P1        24    33.44       0.2
P1        24    33.47       0.3
C2/m      24    33.48       0.5
P1        24    33.51       0.6
P-1       24    33.47       0.7
Cm        24    33.48       0.8
C2        24    33.46       0.9
C2        24    33.46       1.0
P1        24    33.56       6.2
C2        24    33.58       6.2
P1        24    33.55       6.4

The lowest of them:
P-1; a 7.514, b 7.515, c 14.495, α 97.6, β 97.6, γ 90.9
Ba 2i 0.819 0.817 0.262
Ba 2i 0.682 0.682 0.739
Eu 2i 0.249 0.750 0.999
Zn 2i 0.276 0.775 0.453
Br 2i 0.455 0.338 0.604
Br 2i 0.523 0.021 0.127
Br 2i 0.320 0.821 0.622
Br 2i 0.543 0.522 0.126
Br 2i 0.977 0.958 0.874
Br 2i 0.047 0.546 0.388
Br 2i 0.836 0.957 0.604
Br 2i 0.044 0.543 0.126
Ba has 8 Br at 3.26–3.33 Å; Eu has 8 Br at 3.11–3.33 Å; Zn has 4 Br at 2.40–2.42 Å.
